# Phonons of S601 in DFT: Rb2Sr2AsN

Calculated with VASP (r²SCAN+rVV10) and phonopy.

## The displacements

| Run | Atom | Displacement (Å) | Energy above the undisplaced cell (meV) | Restoring force over displacement (eV/Å²) | Electronic steps |
| --- | --- | --- | --- | --- | --- |
| 1 | N 1 | 0.0200 −0.0000 −0.0000 | 0.76 | 4.062 | 14 |
| 2 | N 1 | 0.0001 0.0200 −0.0000 | 0.51 | 2.941 | 15 |
| 3 | N 1 | 0.0002 0.0077 0.0185 | 1.24 | 6.406 | 14 |
| 4 | N 2 | 0.0200 −0.0000 −0.0000 | 1.27 | 4.790 | 14 |
| 5 | N 2 | 0.0001 0.0200 −0.0000 | 1.51 | 6.681 | 14 |
| 6 | N 2 | 0.0002 0.0077 0.0185 | 1.16 | 4.768 | 14 |
| 7 | N 3 | 0.0200 −0.0000 −0.0000 | 1.04 | 5.047 | 16 |
| 8 | N 3 | 0.0001 0.0200 −0.0000 | 1.13 | 6.110 | 14 |
| 9 | N 3 | 0.0002 0.0077 0.0185 | 0.56 | 3.991 | 14 |
| 10 | N 4 | 0.0200 −0.0000 −0.0000 | 0.88 | 5.305 | 14 |
| 11 | N 4 | 0.0001 0.0200 −0.0000 | 1.25 | 6.506 | 14 |
| 12 | N 4 | 0.0002 0.0077 0.0185 | 0.77 | 4.689 | 16 |
| 13 | N 5 | 0.0200 −0.0000 −0.0000 | 0.80 | 4.349 | 14 |
| 14 | N 5 | 0.0001 0.0200 −0.0000 | 0.60 | 2.879 | 15 |
| 15 | N 5 | 0.0002 0.0077 0.0185 | 1.24 | 6.350 | 14 |
| 16 | N 6 | 0.0200 −0.0000 −0.0000 | 1.51 | 5.427 | 14 |
| 17 | N 6 | 0.0001 0.0200 −0.0000 | 1.13 | 5.248 | 14 |
| 18 | N 6 | 0.0002 0.0077 0.0185 | 1.25 | 4.991 | 14 |
| 19 | N 7 | 0.0200 −0.0000 −0.0000 | 0.95 | 4.839 | 14 |
| 20 | N 7 | 0.0001 0.0200 −0.0000 | 1.21 | 5.837 | 14 |
| 21 | N 7 | 0.0002 0.0077 0.0185 | 1.00 | 4.205 | 14 |
| 22 | N 8 | 0.0200 −0.0000 −0.0000 | 1.03 | 6.069 | 14 |
| 23 | N 8 | 0.0001 0.0200 −0.0000 | 1.64 | 7.494 | 16 |
| 24 | N 8 | 0.0002 0.0077 0.0185 | 0.69 | 4.113 | 17 |
| 25 | As 9 | 0.0200 −0.0000 −0.0000 | 0.64 | 3.426 | 14 |
| 26 | As 9 | 0.0001 0.0200 −0.0000 | 1.11 | 5.177 | 14 |
| 27 | As 9 | 0.0002 0.0077 0.0185 | 0.33 | 3.204 | 16 |
| 28 | As 10 | 0.0200 −0.0000 −0.0000 | 0.37 | 2.138 | 14 |
| 29 | As 10 | 0.0001 0.0200 −0.0000 | 0.32 | 1.832 | 14 |
| 30 | As 10 | 0.0002 0.0077 0.0185 | 0.94 | 4.273 | 14 |
| 31 | As 11 | 0.0200 −0.0000 −0.0000 | 0.72 | 3.439 | 15 |
| 32 | As 11 | 0.0001 0.0200 −0.0000 | 0.64 | 4.608 | 16 |
| 33 | As 11 | 0.0002 0.0077 0.0185 | 0.38 | 2.918 | 15 |
| 34 | As 12 | 0.0200 −0.0000 −0.0000 | 0.44 | 2.717 | 14 |
| 35 | As 12 | 0.0001 0.0200 −0.0000 | 0.52 | 2.113 | 15 |
| 36 | As 12 | 0.0002 0.0077 0.0185 | 0.12 | 2.598 | 14 |
| 37 | As 13 | 0.0200 −0.0000 −0.0000 | 0.68 | 3.406 | 14 |
| 38 | As 13 | 0.0001 0.0200 −0.0000 | 1.11 | 4.041 | 17 |
| 39 | As 13 | 0.0002 0.0077 0.0185 | 0.58 | 3.210 | 17 |
| 40 | As 14 | 0.0200 −0.0000 −0.0000 | 0.61 | 2.631 | 15 |
| 41 | As 14 | 0.0001 0.0200 −0.0000 | 0.11 | 2.583 | 18 |
| 42 | As 14 | 0.0002 0.0077 0.0185 | 1.05 | 3.116 | 14 |
| 43 | As 15 | 0.0200 −0.0000 −0.0000 | 0.70 | 3.374 | 15 |
| 44 | As 15 | 0.0001 0.0200 −0.0000 | 0.64 | 5.224 | 14 |
| 45 | As 15 | 0.0002 0.0077 0.0185 | 0.99 | 3.162 | 14 |
| 46 | As 16 | 0.0200 −0.0000 −0.0000 | 0.60 | 2.481 | 15 |
| 47 | As 16 | 0.0001 0.0200 −0.0000 | 0.45 | 2.135 | 15 |
| 48 | As 16 | 0.0002 0.0077 0.0185 | 0.64 | 3.861 | 15 |
| 49 | Rb 17 | 0.0200 −0.0000 −0.0000 | 0.44 | 2.140 | 14 |
| 50 | Rb 17 | 0.0001 0.0200 −0.0000 | 0.51 | 2.447 | 17 |
| 51 | Rb 17 | 0.0002 0.0077 0.0185 | 0.32 | 1.233 | 14 |
| 52 | Rb 18 | 0.0200 −0.0000 −0.0000 | 0.36 | 2.077 | 14 |
| 53 | Rb 18 | 0.0001 0.0200 −0.0000 | 0.11 | 1.315 | 17 |
| 54 | Rb 18 | 0.0002 0.0077 0.0185 | 0.36 | 2.238 | 14 |
| 55 | Rb 19 | 0.0200 −0.0000 −0.0000 | 0.54 | 2.721 | 14 |
| 56 | Rb 19 | 0.0001 0.0200 −0.0000 | 0.84 | 2.935 | 14 |
| 57 | Rb 19 | 0.0002 0.0077 0.0185 | 0.39 | 2.183 | 13 |
| 58 | Rb 20 | 0.0200 −0.0000 −0.0000 | 0.45 | 2.114 | 14 |
| 59 | Rb 20 | 0.0001 0.0200 −0.0000 | 0.02 | 1.144 | 16 |
| 60 | Rb 20 | 0.0002 0.0077 0.0185 | 0.85 | 1.722 | 15 |
| 61 | Rb 21 | 0.0200 −0.0000 −0.0000 | 0.64 | 2.710 | 14 |
| 62 | Rb 21 | 0.0001 0.0200 −0.0000 | 0.42 | 2.469 | 14 |
| 63 | Rb 21 | 0.0002 0.0077 0.0185 | 0.70 | 2.067 | 14 |
| 64 | Rb 22 | 0.0200 −0.0000 −0.0000 | 0.21 | 1.777 | 17 |
| 65 | Rb 22 | 0.0001 0.0200 −0.0000 | 0.46 | 1.570 | 14 |
| 66 | Rb 22 | 0.0002 0.0077 0.0185 | 0.41 | 1.661 | 15 |
| 67 | Rb 23 | 0.0200 −0.0000 −0.0000 | 0.48 | 2.084 | 14 |
| 68 | Rb 23 | 0.0001 0.0200 −0.0000 | 0.41 | 1.169 | 14 |
| 69 | Rb 23 | 0.0002 0.0077 0.0185 | 0.48 | 2.034 | 16 |
| 70 | Rb 24 | 0.0200 −0.0000 −0.0000 | 0.42 | 2.267 | 14 |
| 71 | Rb 24 | 0.0001 0.0200 −0.0000 | 0.62 | 2.528 | 14 |
| 72 | Rb 24 | 0.0002 0.0077 0.0185 | 0.30 | 1.985 | 16 |
| 73 | Rb 25 | 0.0200 −0.0000 −0.0000 | 0.46 | 2.163 | 14 |
| 74 | Rb 25 | 0.0001 0.0200 −0.0000 | 0.49 | 2.533 | 14 |
| 75 | Rb 25 | 0.0002 0.0077 0.0185 | 0.49 | 1.923 | 15 |
| 76 | Rb 26 | 0.0200 −0.0000 −0.0000 | 0.25 | 2.071 | 14 |
| 77 | Rb 26 | 0.0001 0.0200 −0.0000 | 0.13 | 0.967 | 14 |
| 78 | Rb 26 | 0.0002 0.0077 0.0185 | 0.33 | 1.753 | 14 |
| 79 | Rb 27 | 0.0200 −0.0000 −0.0000 | 0.22 | 2.510 | 14 |
| 80 | Rb 27 | 0.0001 0.0200 −0.0000 | 0.49 | 2.149 | 14 |
| 81 | Rb 27 | 0.0002 0.0077 0.0185 | 0.26 | 2.270 | 14 |
| 82 | Rb 28 | 0.0200 −0.0000 −0.0000 | 0.50 | 2.113 | 17 |
| 83 | Rb 28 | 0.0001 0.0200 −0.0000 | 0.20 | 1.776 | 15 |
| 84 | Rb 28 | 0.0002 0.0077 0.0185 | 0.32 | 1.787 | 14 |
| 85 | Rb 29 | 0.0200 −0.0000 −0.0000 | 0.61 | 2.905 | 16 |
| 86 | Rb 29 | 0.0001 0.0200 −0.0000 | 0.13 | 2.443 | 14 |
| 87 | Rb 29 | 0.0002 0.0077 0.0185 | 0.75 | 2.568 | 15 |
| 88 | Rb 30 | 0.0200 −0.0000 −0.0000 | 0.66 | 2.163 | 15 |
| 89 | Rb 30 | 0.0001 0.0200 −0.0000 | 0.61 | 0.845 | 15 |
| 90 | Rb 30 | 0.0002 0.0077 0.0185 | −0.39 | 1.462 | 15 |
| 91 | Rb 31 | 0.0200 −0.0000 −0.0000 | 0.50 | 2.022 | 14 |
| 92 | Rb 31 | 0.0001 0.0200 −0.0000 | 0.32 | 0.920 | 14 |
| 93 | Rb 31 | 0.0002 0.0077 0.0185 | 0.50 | 2.005 | 16 |
| 94 | Rb 32 | 0.0200 −0.0000 −0.0000 | 0.39 | 2.004 | 14 |
| 95 | Rb 32 | 0.0001 0.0200 −0.0000 | 0.36 | 2.349 | 15 |
| 96 | Rb 32 | 0.0002 0.0077 0.0185 | 0.17 | 1.506 | 14 |
| 97 | Sr 33 | 0.0200 −0.0000 −0.0000 | 0.84 | 4.301 | 17 |
| 98 | Sr 33 | 0.0001 0.0200 −0.0000 | 1.27 | 6.963 | 14 |
| 99 | Sr 33 | 0.0002 0.0077 0.0185 | 1.15 | 6.352 | 15 |
| 100 | Sr 34 | 0.0200 −0.0000 −0.0000 | 0.99 | 4.606 | 14 |
| 101 | Sr 34 | 0.0001 0.0200 −0.0000 | 1.10 | 5.431 | 17 |
| 102 | Sr 34 | 0.0002 0.0077 0.0185 | 0.98 | 6.124 | 16 |
| 103 | Sr 35 | 0.0200 −0.0000 −0.0000 | 0.33 | 3.478 | 14 |
| 104 | Sr 35 | 0.0001 0.0200 −0.0000 | 1.02 | 4.295 | 14 |
| 105 | Sr 35 | 0.0002 0.0077 0.0185 | 0.94 | 3.572 | 14 |
| 106 | Sr 36 | 0.0200 −0.0000 −0.0000 | 1.07 | 5.771 | 15 |
| 107 | Sr 36 | 0.0001 0.0200 −0.0000 | 1.28 | 6.047 | 15 |
| 108 | Sr 36 | 0.0002 0.0077 0.0185 | 1.45 | 6.260 | 17 |
| 109 | Sr 37 | 0.0200 −0.0000 −0.0000 | 1.08 | 5.169 | 14 |
| 110 | Sr 37 | 0.0001 0.0200 −0.0000 | 1.20 | 6.567 | 17 |
| 111 | Sr 37 | 0.0002 0.0077 0.0185 | 1.52 | 6.852 | 16 |
| 112 | Sr 38 | 0.0200 −0.0000 −0.0000 | 1.55 | 5.922 | 14 |
| 113 | Sr 38 | 0.0001 0.0200 −0.0000 | 0.93 | 4.191 | 14 |
| 114 | Sr 38 | 0.0002 0.0077 0.0185 | 1.40 | 6.474 | 15 |
| 115 | Sr 39 | 0.0200 −0.0000 −0.0000 | 1.34 | 4.709 | 15 |
| 116 | Sr 39 | 0.0001 0.0200 −0.0000 | 0.70 | 4.033 | 15 |
| 117 | Sr 39 | 0.0002 0.0077 0.0185 | 0.63 | 3.237 | 15 |
| 118 | Sr 40 | 0.0200 −0.0000 −0.0000 | 0.87 | 5.941 | 14 |
| 119 | Sr 40 | 0.0001 0.0200 −0.0000 | 0.92 | 4.893 | 14 |
| 120 | Sr 40 | 0.0002 0.0077 0.0185 | 1.22 | 6.484 | 14 |
| 121 | Sr 41 | 0.0200 −0.0000 −0.0000 | 0.80 | 5.282 | 14 |
| 122 | Sr 41 | 0.0001 0.0200 −0.0000 | 1.37 | 6.577 | 14 |
| 123 | Sr 41 | 0.0002 0.0077 0.0185 | 1.20 | 7.094 | 15 |
| 124 | Sr 42 | 0.0200 −0.0000 −0.0000 | 1.28 | 5.393 | 16 |
| 125 | Sr 42 | 0.0001 0.0200 −0.0000 | 1.14 | 6.232 | 16 |
| 126 | Sr 42 | 0.0002 0.0077 0.0185 | 0.96 | 6.051 | 14 |
| 127 | Sr 43 | 0.0200 −0.0000 −0.0000 | 0.56 | 4.860 | 14 |
| 128 | Sr 43 | 0.0001 0.0200 −0.0000 | 1.10 | 5.266 | 14 |
| 129 | Sr 43 | 0.0002 0.0077 0.0185 | 0.96 | 3.648 | 15 |
| 130 | Sr 44 | 0.0200 −0.0000 −0.0000 | 0.86 | 5.430 | 16 |
| 131 | Sr 44 | 0.0001 0.0200 −0.0000 | 1.26 | 5.755 | 16 |
| 132 | Sr 44 | 0.0002 0.0077 0.0185 | 1.45 | 6.049 | 15 |
| 133 | Sr 45 | 0.0200 −0.0000 −0.0000 | 1.22 | 5.327 | 14 |
| 134 | Sr 45 | 0.0001 0.0200 −0.0000 | 1.54 | 7.864 | 14 |
| 135 | Sr 45 | 0.0002 0.0077 0.0185 | 1.65 | 7.249 | 15 |
| 136 | Sr 46 | 0.0200 −0.0000 −0.0000 | 1.51 | 6.470 | 17 |
| 137 | Sr 46 | 0.0001 0.0200 −0.0000 | 1.18 | 5.345 | 14 |
| 138 | Sr 46 | 0.0002 0.0077 0.0185 | 1.14 | 5.711 | 14 |
| 139 | Sr 47 | 0.0200 −0.0000 −0.0000 | 1.23 | 4.191 | 17 |
| 140 | Sr 47 | 0.0001 0.0200 −0.0000 | 1.33 | 6.528 | 16 |
| 141 | Sr 47 | 0.0002 0.0077 0.0185 | 0.62 | 3.997 | 14 |
| 142 | Sr 48 | 0.0200 −0.0000 −0.0000 | 1.03 | 6.785 | 14 |
| 143 | Sr 48 | 0.0001 0.0200 −0.0000 | 1.13 | 5.201 | 16 |
| 144 | Sr 48 | 0.0002 0.0077 0.0185 | 1.12 | 6.205 | 14 |
| 145 | N 1 | −0.0200 0.0000 0.0000 | 0.84 | 3.939 | 15 |
| 146 | N 1 | −0.0001 −0.0200 0.0000 | 0.66 | 2.850 | 15 |
| 147 | N 1 | −0.0002 −0.0077 −0.0185 | 1.33 | 6.412 | 15 |
| 148 | N 2 | −0.0200 0.0000 0.0000 | 0.67 | 4.916 | 15 |
| 149 | N 2 | −0.0001 −0.0200 0.0000 | 1.13 | 6.543 | 14 |
| 150 | N 2 | −0.0002 −0.0077 −0.0185 | 0.76 | 4.841 | 15 |
| 151 | N 3 | −0.0200 0.0000 0.0000 | 0.98 | 5.012 | 14 |
| 152 | N 3 | −0.0001 −0.0200 0.0000 | 1.31 | 6.114 | 16 |
| 153 | N 3 | −0.0002 −0.0077 −0.0185 | 1.04 | 3.997 | 14 |
| 154 | N 4 | −0.0200 0.0000 0.0000 | 1.24 | 5.325 | 15 |
| 155 | N 4 | −0.0001 −0.0200 0.0000 | 1.39 | 6.669 | 15 |
| 156 | N 4 | −0.0002 −0.0077 −0.0185 | 1.11 | 4.658 | 16 |
| 157 | N 5 | −0.0200 0.0000 0.0000 | 0.93 | 4.307 | 18 |
| 158 | N 5 | −0.0001 −0.0200 0.0000 | 0.54 | 2.795 | 16 |
| 159 | N 5 | −0.0002 −0.0077 −0.0185 | 1.31 | 6.378 | 14 |
| 160 | N 6 | −0.0200 0.0000 0.0000 | 0.68 | 5.494 | 14 |
| 161 | N 6 | −0.0001 −0.0200 0.0000 | 0.97 | 5.253 | 16 |
| 162 | N 6 | −0.0002 −0.0077 −0.0185 | 0.75 | 4.980 | 14 |
| 163 | N 7 | −0.0200 0.0000 0.0000 | 0.97 | 4.764 | 16 |
| 164 | N 7 | −0.0001 −0.0200 0.0000 | 1.13 | 5.868 | 14 |
| 165 | N 7 | −0.0002 −0.0077 −0.0185 | 0.68 | 4.166 | 16 |
| 166 | N 8 | −0.0200 0.0000 0.0000 | 1.40 | 6.031 | 17 |
| 167 | N 8 | −0.0001 −0.0200 0.0000 | 1.40 | 7.707 | 14 |
| 168 | N 8 | −0.0002 −0.0077 −0.0185 | 0.92 | 3.987 | 15 |
| 169 | As 9 | −0.0200 0.0000 0.0000 | 0.76 | 3.545 | 18 |
| 170 | As 9 | −0.0001 −0.0200 0.0000 | 0.98 | 5.238 | 14 |
| 171 | As 9 | −0.0002 −0.0077 −0.0185 | 0.96 | 3.241 | 15 |
| 172 | As 10 | −0.0200 0.0000 0.0000 | 0.50 | 2.196 | 14 |
| 173 | As 10 | −0.0001 −0.0200 0.0000 | 0.41 | 1.814 | 14 |
| 174 | As 10 | −0.0002 −0.0077 −0.0185 | 0.76 | 4.188 | 13 |
| 175 | As 11 | −0.0200 0.0000 0.0000 | 0.67 | 3.501 | 14 |
| 176 | As 11 | −0.0001 −0.0200 0.0000 | 1.21 | 4.572 | 15 |
| 177 | As 11 | −0.0002 −0.0077 −0.0185 | 0.81 | 2.934 | 17 |
| 178 | As 12 | −0.0200 0.0000 0.0000 | 0.65 | 2.710 | 14 |
| 179 | As 12 | −0.0001 −0.0200 0.0000 | 0.33 | 2.246 | 14 |
| 180 | As 12 | −0.0002 −0.0077 −0.0185 | 0.95 | 2.731 | 14 |
| 181 | As 13 | −0.0200 0.0000 0.0000 | 0.70 | 3.464 | 14 |
| 182 | As 13 | −0.0001 −0.0200 0.0000 | 0.52 | 4.163 | 14 |
| 183 | As 13 | −0.0002 −0.0077 −0.0185 | 0.70 | 3.181 | 16 |
| 184 | As 14 | −0.0200 0.0000 0.0000 | 0.48 | 2.808 | 14 |
| 185 | As 14 | −0.0001 −0.0200 0.0000 | 0.92 | 2.601 | 14 |
| 186 | As 14 | −0.0002 −0.0077 −0.0185 | 0.20 | 3.103 | 15 |
| 187 | As 15 | −0.0200 0.0000 0.0000 | 0.66 | 3.402 | 16 |
| 188 | As 15 | −0.0001 −0.0200 0.0000 | 1.45 | 5.157 | 14 |
| 189 | As 15 | −0.0002 −0.0077 −0.0185 | 0.27 | 3.127 | 14 |
| 190 | As 16 | −0.0200 0.0000 0.0000 | 0.38 | 2.436 | 16 |
| 191 | As 16 | −0.0001 −0.0200 0.0000 | 0.38 | 2.004 | 14 |
| 192 | As 16 | −0.0002 −0.0077 −0.0185 | 0.91 | 3.952 | 14 |
| 193 | Rb 17 | −0.0200 0.0000 0.0000 | 0.41 | 2.123 | 14 |
| 194 | Rb 17 | −0.0001 −0.0200 0.0000 | 0.47 | 2.453 | 14 |
| 195 | Rb 17 | −0.0002 −0.0077 −0.0185 | 0.18 | 1.248 | 14 |
| 196 | Rb 18 | −0.0200 0.0000 0.0000 | 0.48 | 2.073 | 14 |
| 197 | Rb 18 | −0.0001 −0.0200 0.0000 | 0.42 | 1.296 | 16 |
| 198 | Rb 18 | −0.0002 −0.0077 −0.0185 | 0.55 | 2.246 | 17 |
| 199 | Rb 19 | −0.0200 0.0000 0.0000 | 0.56 | 2.782 | 14 |
| 200 | Rb 19 | −0.0001 −0.0200 0.0000 | 0.31 | 2.842 | 18 |
| 201 | Rb 19 | −0.0002 −0.0077 −0.0185 | 0.47 | 2.156 | 14 |
| 202 | Rb 20 | −0.0200 0.0000 0.0000 | 0.39 | 2.127 | 14 |
| 203 | Rb 20 | −0.0001 −0.0200 0.0000 | 0.44 | 1.163 | 14 |
| 204 | Rb 20 | −0.0002 −0.0077 −0.0185 | −0.14 | 1.766 | 15 |
| 205 | Rb 21 | −0.0200 0.0000 0.0000 | 0.43 | 2.656 | 16 |
| 206 | Rb 21 | −0.0001 −0.0200 0.0000 | 0.58 | 2.511 | 16 |
| 207 | Rb 21 | −0.0002 −0.0077 −0.0185 | 0.13 | 2.073 | 15 |
| 208 | Rb 22 | −0.0200 0.0000 0.0000 | 0.49 | 1.747 | 14 |
| 209 | Rb 22 | −0.0001 −0.0200 0.0000 | 0.15 | 1.482 | 14 |
| 210 | Rb 22 | −0.0002 −0.0077 −0.0185 | 0.23 | 1.598 | 14 |
| 211 | Rb 23 | −0.0200 0.0000 0.0000 | 0.36 | 2.137 | 14 |
| 212 | Rb 23 | −0.0001 −0.0200 0.0000 | 0.05 | 1.154 | 15 |
| 213 | Rb 23 | −0.0002 −0.0077 −0.0185 | 0.33 | 2.024 | 14 |
| 214 | Rb 24 | −0.0200 0.0000 0.0000 | 0.48 | 2.265 | 14 |
| 215 | Rb 24 | −0.0001 −0.0200 0.0000 | 0.39 | 2.521 | 15 |
| 216 | Rb 24 | −0.0002 −0.0077 −0.0185 | 0.47 | 1.912 | 14 |
| 217 | Rb 25 | −0.0200 0.0000 0.0000 | 0.41 | 2.151 | 14 |
| 218 | Rb 25 | −0.0001 −0.0200 0.0000 | 0.53 | 2.531 | 16 |
| 219 | Rb 25 | −0.0002 −0.0077 −0.0185 | 0.29 | 1.978 | 15 |
| 220 | Rb 26 | −0.0200 0.0000 0.0000 | 0.57 | 2.036 | 14 |
| 221 | Rb 26 | −0.0001 −0.0200 0.0000 | 0.27 | 0.989 | 14 |
| 222 | Rb 26 | −0.0002 −0.0077 −0.0185 | 0.38 | 1.755 | 16 |
| 223 | Rb 27 | −0.0200 0.0000 0.0000 | 0.79 | 2.533 | 14 |
| 224 | Rb 27 | −0.0001 −0.0200 0.0000 | 0.36 | 2.083 | 14 |
| 226 | Rb 28 | −0.0200 0.0000 0.0000 | 0.35 | 2.116 | 14 |
| 227 | Rb 28 | −0.0001 −0.0200 0.0000 | 0.54 | 1.884 | 14 |
| 228 | Rb 28 | −0.0002 −0.0077 −0.0185 | 0.40 | 1.797 | 14 |
| 229 | Rb 29 | −0.0200 0.0000 0.0000 | 0.54 | 2.853 | 14 |
| 230 | Rb 29 | −0.0001 −0.0200 0.0000 | 0.86 | 2.527 | 16 |
| 231 | Rb 29 | −0.0002 −0.0077 −0.0185 | 0.30 | 2.600 | 17 |
| 232 | Rb 30 | −0.0200 0.0000 0.0000 | 0.20 | 2.106 | 16 |
| 233 | Rb 30 | −0.0001 −0.0200 0.0000 | −0.29 | 0.753 | 14 |
| 234 | Rb 30 | −0.0002 −0.0077 −0.0185 | 0.96 | 1.396 | 14 |
| 235 | Rb 31 | −0.0200 0.0000 0.0000 | 0.32 | 2.076 | 16 |
| 236 | Rb 31 | −0.0001 −0.0200 0.0000 | 0.05 | 0.917 | 16 |
| 237 | Rb 31 | −0.0002 −0.0077 −0.0185 | 0.31 | 2.004 | 16 |
| 238 | Rb 32 | −0.0200 0.0000 0.0000 | 0.41 | 2.005 | 15 |
| 239 | Rb 32 | −0.0001 −0.0200 0.0000 | 0.58 | 2.328 | 16 |
| 240 | Rb 32 | −0.0002 −0.0077 −0.0185 | 0.43 | 1.483 | 16 |
| 241 | Sr 33 | −0.0200 0.0000 0.0000 | 0.89 | 4.328 | 14 |
| 242 | Sr 33 | −0.0001 −0.0200 0.0000 | 1.57 | 7.203 | 14 |
| 243 | Sr 33 | −0.0002 −0.0077 −0.0185 | 1.41 | 6.476 | 17 |
| 244 | Sr 34 | −0.0200 0.0000 0.0000 | 0.84 | 4.582 | 16 |
| 245 | Sr 34 | −0.0001 −0.0200 0.0000 | 1.07 | 5.387 | 14 |
| 246 | Sr 34 | −0.0002 −0.0077 −0.0185 | 1.49 | 6.228 | 14 |
| 247 | Sr 35 | −0.0200 0.0000 0.0000 | 1.06 | 3.489 | 14 |
| 248 | Sr 35 | −0.0001 −0.0200 0.0000 | 0.70 | 4.282 | 14 |
| 249 | Sr 35 | −0.0002 −0.0077 −0.0185 | 0.49 | 3.601 | 14 |
| 250 | Sr 36 | −0.0200 0.0000 0.0000 | 1.26 | 5.863 | 14 |
| 251 | Sr 36 | −0.0001 −0.0200 0.0000 | 1.15 | 6.087 | 14 |
| 252 | Sr 36 | −0.0002 −0.0077 −0.0185 | 1.04 | 6.183 | 16 |
| 253 | Sr 37 | −0.0200 0.0000 0.0000 | 0.98 | 5.181 | 15 |
| 254 | Sr 37 | −0.0001 −0.0200 0.0000 | 1.38 | 6.283 | 14 |
| 255 | Sr 37 | −0.0002 −0.0077 −0.0185 | 1.22 | 6.823 | 15 |
| 256 | Sr 38 | −0.0200 0.0000 0.0000 | 0.85 | 6.062 | 14 |
| 257 | Sr 38 | −0.0001 −0.0200 0.0000 | 0.76 | 4.218 | 14 |
| 258 | Sr 38 | −0.0002 −0.0077 −0.0185 | 1.21 | 6.567 | 14 |
| 259 | Sr 39 | −0.0200 0.0000 0.0000 | 0.52 | 4.557 | 16 |
| 260 | Sr 39 | −0.0001 −0.0200 0.0000 | 0.91 | 3.984 | 17 |
| 261 | Sr 39 | −0.0002 −0.0077 −0.0185 | 0.66 | 3.218 | 14 |
| 262 | Sr 40 | −0.0200 0.0000 0.0000 | 1.48 | 5.762 | 14 |
| 263 | Sr 40 | −0.0001 −0.0200 0.0000 | 1.04 | 4.862 | 16 |
| 264 | Sr 40 | −0.0002 −0.0077 −0.0185 | 1.35 | 6.358 | 16 |
| 265 | Sr 41 | −0.0200 0.0000 0.0000 | 1.31 | 5.294 | 14 |
| 266 | Sr 41 | −0.0001 −0.0200 0.0000 | 1.33 | 6.923 | 14 |
| 267 | Sr 41 | −0.0002 −0.0077 −0.0185 | 1.65 | 7.130 | 14 |
| 268 | Sr 42 | −0.0200 0.0000 0.0000 | 0.88 | 5.326 | 14 |
| 269 | Sr 42 | −0.0001 −0.0200 0.0000 | 1.34 | 6.156 | 16 |
| 270 | Sr 42 | −0.0002 −0.0077 −0.0185 | 1.48 | 6.149 | 14 |
| 271 | Sr 43 | −0.0200 0.0000 0.0000 | 1.40 | 4.918 | 14 |
| 272 | Sr 43 | −0.0001 −0.0200 0.0000 | 1.02 | 5.357 | 16 |
| 273 | Sr 43 | −0.0002 −0.0077 −0.0185 | 0.50 | 3.682 | 16 |
| 274 | Sr 44 | −0.0200 0.0000 0.0000 | 1.33 | 5.490 | 14 |
| 275 | Sr 44 | −0.0001 −0.0200 0.0000 | 1.06 | 5.861 | 14 |
| 276 | Sr 44 | −0.0002 −0.0077 −0.0185 | 0.95 | 5.963 | 14 |
| 277 | Sr 45 | −0.0200 0.0000 0.0000 | 0.90 | 5.336 | 16 |
| 278 | Sr 45 | −0.0001 −0.0200 0.0000 | 1.53 | 7.482 | 14 |
| 279 | Sr 45 | −0.0002 −0.0077 −0.0185 | 1.24 | 7.245 | 14 |
| 280 | Sr 46 | −0.0200 0.0000 0.0000 | 1.11 | 6.659 | 15 |
| 281 | Sr 46 | −0.0001 −0.0200 0.0000 | 0.96 | 5.384 | 16 |
| 282 | Sr 46 | −0.0002 −0.0077 −0.0185 | 1.17 | 5.811 | 16 |
| 283 | Sr 47 | −0.0200 0.0000 0.0000 | 0.45 | 4.174 | 14 |
| 284 | Sr 47 | −0.0001 −0.0200 0.0000 | 1.26 | 6.441 | 14 |
| 285 | Sr 47 | −0.0002 −0.0077 −0.0185 | 0.97 | 3.957 | 14 |
| 286 | Sr 48 | −0.0200 0.0000 0.0000 | 1.68 | 6.702 | 14 |
| 287 | Sr 48 | −0.0001 −0.0200 0.0000 | 0.95 | 5.169 | 14 |
| 288 | Sr 48 | −0.0002 −0.0077 −0.0185 | 1.33 | 6.066 | 14 |

## The run that the report quotes

```
DAV:   8    -0.782833070497E+03    0.12908E-02   -0.16775E-02  5968   0.284E-01    0.987E-01
DAV:   9    -0.782833365461E+03   -0.29496E-03   -0.47207E-03  6968   0.119E-01    0.302E-01
DAV:  10    -0.782833337473E+03    0.27988E-04   -0.76665E-04  7776   0.794E-02    0.339E-01
DAV:  11    -0.782833342067E+03   -0.45943E-05   -0.19128E-04  6144   0.297E-02    0.845E-02
DAV:  12    -0.782833336413E+03    0.56537E-05   -0.68186E-05  5856   0.204E-02    0.128E-01
DAV:  13    -0.782833334956E+03    0.14572E-05   -0.32333E-05  4648   0.108E-02    0.538E-02
DAV:  14    -0.782833334066E+03    0.89001E-06   -0.67214E-06  4152   0.731E-03
   1 F= -.78283333E+03 E0= -.78283333E+03  d E =-.155823E-24
```

```
  FREE ENERGIE OF THE ION-ELECTRON SYSTEM (eV)
  ---------------------------------------------------
  free  energy   TOTEN  =      -782.83333407 eV

  energy  without entropy=     -782.83333407  energy(sigma->0) =     -782.83333407
 POSITION                                       TOTAL-FORCE (eV/Angst)
 -----------------------------------------------------------------------------------
      3.04060     11.99310      4.77421         0.001392      0.005592      0.003830
      6.97378      7.88635      9.28576        -0.015361     -0.009312     -0.005029
      3.56768     13.65269      1.47941        -0.003844      0.027867      0.011748
      6.70586     11.26227      7.76682         0.008825      0.002541      0.009366
      3.25933      7.38281     12.09269         0.007752     -0.003615      0.008942
      0.07931     12.01613      2.22225        -0.016406      0.008192     -0.004946
      3.30283      9.59252      8.45010         0.001125     -0.002836     -0.005959
      6.73430      0.97103      0.52051         0.032640      0.066157      0.013985
      3.53392     13.97111      8.84773         0.002715     -0.004139      0.017853
      0.24628     17.79694     11.73920         0.000447      0.015619      0.001493
      3.29020      5.16299      8.05305        -0.001441      0.015521      0.004860
      6.73004     15.68510      5.39947         0.004250     -0.004255      0.021814
      3.55783      3.44030      2.08319         0.001198     -0.018965      0.008316
      0.12995      7.47593      4.73952        -0.003842      0.018743     -0.030440
      3.18207      9.25937      1.14197        -0.003844      0.015252     -0.026379
      6.54442     11.46229     12.31710        -0.005329     -0.004119      0.008019
      5.32095     16.84247      8.49295        -0.000743     -0.000551     -0.003215
      1.68775      4.28486      5.12528         0.002904      0.008007      0.002367
      6.67811      5.32017      8.06564         0.000547     -0.013784      0.007407
      3.06701     15.54910      5.84421        -0.001717      0.010234     -0.030962
      7.21242     13.87158      8.96999        -0.005129      0.004216     -0.016632
      3.96910     19.02612     11.41622         0.007827     -0.012720     -0.000630
      5.15549      4.37349      5.03758        -0.002817     -0.008421      0.000528
      1.74770     17.00780      8.86963         0.001404     -0.005308      0.007716
      5.07581      6.32246      1.24159        -0.001104      0.002536     -0.005845
      1.75236     14.20267     12.06059         0.007938      0.004340      0.000529
      6.61324      9.51328      0.76270         0.011787      0.009812      0.010018
      2.66946     10.24804     12.84681        -0.003593      0.009404     -0.001728
      0.16400      3.16520      2.27885        -0.000645      0.021587     -0.017209
      3.86544      7.94098      4.27238        -0.011683     -0.021750      0.045420
      5.04786     14.89505     11.92584        -0.004694     -0.004569     -0.000494
      1.46763      6.42010      1.67688         0.000159      0.006355      0.004938
      1.54671     13.67078      3.40196         0.003489      0.002943      0.007104
      5.17642     15.39151      2.54436        -0.013890      0.012185      0.045723
      5.33734     12.80403      6.22744         0.017951     -0.008479     -0.010334
      1.78617      7.78542      7.49591         0.004089     -0.004284     -0.010125
      5.67448      9.10468      7.19777        -0.002333      0.005289     -0.010559
      2.13252     11.59310      7.07286        -0.017817     -0.003848     -0.004819
      1.07183      6.49412     11.10711        -0.017723      0.003837     -0.008459
      4.37356      7.65087      9.87321         0.016598      0.002519      0.000451
      0.91734     10.06091      9.77550         0.012214     -0.000793      0.011473
      4.81645     11.32441      9.59426        -0.009487      0.005830      0.010832
      5.43651      8.38929     13.31805         0.018377      0.015780     -0.015497
      1.94966     11.97431      0.41532         0.000274     -0.008796     -0.012349
      5.94490     13.38798      0.22384        -0.020403     -0.155662     -0.042762
      2.21630      0.98974      0.35736        -0.010324     -0.002591      0.004771
      1.27524     10.34339      3.69980        -0.020542      0.000642      0.007286
      4.58107     11.70134      2.81116         0.028809     -0.002204     -0.012419
 -----------------------------------------------------------------------------------
    total drift:                               -0.003179      0.000150      0.000067
```

## Frequencies at the wave vectors that the supercell holds, in THz
